# Searches of neighbouring compositions: Rb3Li2Tl2Ag2Sb9O27

DFT here is VASP in r²SCAN+rVV10. “The potential” is a learned interatomic potential.

RbLiSb2O6, as DFT relaxed it:
P-31m; a 5.276, b 5.276, c 6.558, α 90.0, β 90.0, γ 120.0
Rb 1b 0.000 0.000 0.500
Li 1a 0.000 0.000 0.000
Sb 2c 0.667 0.333 0.000
O 6k 0.356 0.000 0.161
Rb has 6 O at 2.91 Å; Li has 6 O at 2.15 Å; Sb has 6 O at 2.00 Å.

The relaxation of RbLiSb2O6 on the coarser k-mesh, printed by the script:
step   energy/eV  volume/Å³  force/(eV/Å)  pressure/GPa  cycles
   1  -123.55605    155.673        0.3721         2.514      13
   2  -123.56122    158.801        0.3722         1.474      23
   3  -123.58207    158.049        0.0106         0.112      26
   4  -123.58216    158.058        0.0008         0.033      12

VASP's OSZICAR for RbLiSb2O6, on the final 5×5×4 k-mesh:
       N       E                     dE             d eps       ncg     rms          rms(c)
DAV:   1    -0.123588932583E+03   -0.12359E+03   -0.28770E+00  3184   0.267E+01    0.402E+01
DAV:   2    -0.123587203228E+03    0.17294E-02   -0.27459E-01  3296   0.448E+00    0.251E+01
DAV:   3    -0.123584716839E+03    0.24864E-02   -0.12950E-01  3768   0.541E+00    0.108E+01
DAV:   4    -0.123581475520E+03    0.32413E-02   -0.33645E-02  3272   0.220E+00    0.132E+00
DAV:   5    -0.123582205145E+03   -0.72963E-03   -0.63058E-03  2808   0.501E-01    0.290E+00
DAV:   6    -0.123582504073E+03   -0.29893E-03   -0.19547E-03  3448   0.598E-01    0.128E+00
DAV:   7    -0.123582460653E+03    0.43419E-04   -0.67423E-04  3608   0.189E-01    0.911E-01
DAV:   8    -0.123582445253E+03    0.15401E-04   -0.78343E-05  2640   0.516E-02    0.812E-01
DAV:   9    -0.123582406854E+03    0.38399E-04   -0.12761E-04  3136   0.606E-02    0.123E-01
DAV:  10    -0.123582408313E+03   -0.14593E-05   -0.10171E-05  2296   0.253E-02
   1 F= -.12358241E+03 E0= -.12358241E+03  d E =-.148756E-27

Rb2LiAgSb4O12, as DFT relaxed it:
P-1; a 5.286, b 7.606, c 8.763, α 68.6, β 77.2, γ 74.2
Rb 2i 0.663 0.704 0.827
Li 1g 0.000 0.500 0.500
Ag 1b 0.000 0.000 0.500
Sb 2i 0.993 0.838 0.163
Sb 2i 0.495 0.333 0.666
O 2i 0.619 0.916 0.259
O 2i 0.885 0.213 0.613
O 2i 0.956 0.892 0.928
O 2i 0.630 0.298 0.870
O 2i 0.412 0.405 0.436
O 2i 0.114 0.421 0.746
Rb has 6 O at 2.76–3.02 Å; Li has 6 O at 2.12–2.23 Å; Ag has 2 O at 2.08 Å; Sb has 6 O at 1.97–2.07 Å.

The relaxation of Rb2LiAgSb4O12 on the coarser k-mesh, printed by the script:
step   energy/eV  volume/Å³  force/(eV/Å)  pressure/GPa  cycles
   1  -258.14293    308.103        0.3589         2.456      17
   2   -258.1532      314.3        0.3602         1.113      42
   3  -258.19296    312.526        0.0239         0.069      17
   4  -258.19311    312.681        0.0104         0.015      20

VASP's OSZICAR for Rb2LiAgSb4O12, on the final 5×4×3 k-mesh:
       N       E                     dE             d eps       ncg     rms          rms(c)
DAV:   1    -0.260427019101E+03   -0.26043E+03   -0.21511E+01 11848   0.937E+01    0.581E+01
DAV:   2    -0.258157162649E+03    0.22699E+01   -0.14498E+01 13176   0.386E+01    0.438E+01
DAV:   3    -0.258194955312E+03   -0.37793E-01   -0.11135E+00 13600   0.116E+01    0.781E+00
DAV:   4    -0.258188000308E+03    0.69550E-02   -0.14056E-01 13840   0.543E+00    0.492E-01
DAV:   5    -0.258191291282E+03   -0.32910E-02   -0.59718E-02 13888   0.215E+00    0.301E+00
DAV:   6    -0.258192299673E+03   -0.10084E-02   -0.14990E-02 13872   0.995E-01    0.445E-01
DAV:   7    -0.258192778173E+03   -0.47850E-03   -0.59183E-03 13888   0.553E-01    0.119E+00
DAV:   8    -0.258193063984E+03   -0.28581E-03   -0.29063E-03 13856   0.419E-01    0.350E-02
DAV:   9    -0.258193189948E+03   -0.12596E-03   -0.14459E-03 13888   0.266E-01    0.236E-01
DAV:  10    -0.258193273773E+03   -0.83825E-04   -0.83385E-04 13888   0.214E-01    0.399E-02
DAV:  11    -0.258193315799E+03   -0.42026E-04   -0.47413E-04 13552   0.144E-01    0.775E-02
DAV:  12    -0.258193340255E+03   -0.24456E-04   -0.27614E-04 12584   0.120E-01    0.164E-02
DAV:  13    -0.258193355132E+03   -0.14877E-04   -0.15126E-04 10216   0.822E-02    0.216E-02
DAV:  14    -0.258193363987E+03   -0.88551E-05   -0.88516E-05  9040   0.756E-02    0.194E-02
DAV:  15    -0.258193368534E+03   -0.45472E-05   -0.50629E-05  8032   0.541E-02
   1 F= -.25819337E+03 E0= -.25819337E+03  d E =-.321238E-19

LiTlSb2O6, as DFT relaxed it:
P-1; a 5.283, b 5.283, c 11.888, α 82.3, β 85.1, γ 60.4
Li 2i 0.203 0.776 0.062
Tl 2i 0.829 0.312 0.574
Sb 2i 0.849 0.420 0.201
Sb 2i 0.513 0.084 0.201
O 2i 0.826 0.894 0.704
O 2i 0.546 0.775 0.112
O 2i 0.812 0.584 0.888
O 2i 0.796 0.728 0.296
O 2i 0.562 0.340 0.295
O 2i 0.178 0.857 0.894
Li has 4 O at 1.95–2.08 Å; Tl has 3 O at 2.52–2.55 Å; Sb has 6 O at 1.99–2.03 Å.

The relaxation of LiTlSb2O6 on the coarser k-mesh, printed by the script:
step   energy/eV  volume/Å³  force/(eV/Å)  pressure/GPa  cycles
   1  -316.74272    284.035        0.3692         2.677      11
   2  -316.75115    289.738        0.3691         1.714      15
   3  -316.79046    288.158        0.0394         0.253      15
   4  -316.79343    286.385        0.0219         0.151      14
   5  -316.79398     285.89         0.019         0.038      13

VASP's OSZICAR for LiTlSb2O6, on the final 5×5×2 k-mesh:
       N       E                     dE             d eps       ncg     rms          rms(c)
DAV:   1    -0.318459007591E+03   -0.31846E+03   -0.91149E+00 11440   0.872E+01    0.791E+00
DAV:   2    -0.316779948063E+03    0.16791E+01   -0.36381E+00 11072   0.580E+01    0.207E+00
DAV:   3    -0.316784507859E+03   -0.45598E-02   -0.15038E+00 11648   0.158E+01    0.107E+00
DAV:   4    -0.316794090087E+03   -0.95822E-02   -0.21515E-01 11640   0.621E+00    0.105E+00
DAV:   5    -0.316796245433E+03   -0.21553E-02   -0.29400E-02 11648   0.267E+00    0.924E-01
DAV:   6    -0.316794274195E+03    0.19712E-02   -0.25877E-02 11640   0.145E+00    0.448E-01
DAV:   7    -0.316793697385E+03    0.57681E-03   -0.35049E-03 11648   0.114E+00    0.200E-01
DAV:   8    -0.316793782816E+03   -0.85430E-04   -0.14038E-03 11600   0.411E-01    0.122E-01
DAV:   9    -0.316793835361E+03   -0.52545E-04   -0.20137E-04  9664   0.194E-01    0.562E-02
DAV:  10    -0.316793874258E+03   -0.38897E-04   -0.15285E-04  8888   0.172E-01    0.195E-02
DAV:  11    -0.316793869209E+03    0.50481E-05   -0.28979E-05  7088   0.946E-02
   1 F= -.31679387E+03 E0= -.31679387E+03  d E =-.136921E-22

AgSbO3, as DFT relaxed it:
Fd-3m (origin choice 1); a 10.264, b 10.264, c 10.264, α 90.0, β 90.0, γ 90.0
Ag 16d 0.375 0.625 0.375
Sb 16c 0.375 0.125 0.375
O 48f 0.700 0.000 0.500
Ag has 6 O at 2.55 Å; Sb has 6 O at 1.97 Å.

The relaxation of AgSbO3 on the coarser k-mesh, printed by the script:
step   energy/eV  volume/Å³  force/(eV/Å)  pressure/GPa  cycles
   1  -269.20107    273.607        0.0144        -1.851      15
   2  -269.22063     270.32        0.0052        -0.029      12

VASP's OSZICAR for AgSbO3, on the final 4×4×4 k-mesh:
       N       E                     dE             d eps       ncg     rms          rms(c)
DAV:   1    -0.269233978385E+03   -0.26923E+03   -0.48877E+00  3872   0.249E+01    0.319E+00
DAV:   2    -0.269218583556E+03    0.15395E-01   -0.47099E-01  4184   0.980E+00    0.181E+00
DAV:   3    -0.269221835274E+03   -0.32517E-02   -0.13553E-01  4136   0.516E+00    0.871E-01
DAV:   4    -0.269221826741E+03    0.85326E-05   -0.18155E-02  4224   0.144E+00    0.101E+00
DAV:   5    -0.269222858609E+03   -0.10319E-02   -0.27070E-03  4200   0.552E-01    0.932E-01
DAV:   6    -0.269222947229E+03   -0.88619E-04   -0.41658E-02  3848   0.309E+00    0.310E+00
DAV:   7    -0.269220656874E+03    0.22904E-02   -0.88897E-03  4048   0.142E+00    0.837E-01
DAV:   8    -0.269220678411E+03   -0.21538E-04   -0.87016E-04  4152   0.253E-01    0.353E-01
DAV:   9    -0.269220691546E+03   -0.13135E-04   -0.62892E-05  3120   0.768E-02    0.261E-01
DAV:  10    -0.269220707912E+03   -0.16366E-04   -0.85455E-05  2984   0.140E-01    0.816E-02
DAV:  11    -0.269220708672E+03   -0.76014E-06   -0.29390E-05  2088   0.503E-02
   1 F= -.26922071E+03 E0= -.26922071E+03  d E =-.752529E-39

AgSb5O13, as DFT relaxed it:
P21/m; a 5.534, b 16.534, c 5.535, α 90.0, β 106.9, γ 90.0
Ag 2e 0.874 0.250 0.641
Sb 4f 0.615 0.080 0.885
Sb 2c 0.000 0.000 0.500
Sb 4f 0.767 0.860 0.732
O 2e 0.171 0.250 0.328
O 4f 0.552 0.846 0.948
O 4f 0.014 0.115 0.487
O 4f 0.310 0.000 0.811
O 4f 0.934 0.135 0.970
O 4f 0.470 0.865 0.434
O 4f 0.227 0.011 0.273
Ag has 7 O at 2.58–2.71 Å; Sb has 6 O at 1.90–2.14 Å.

The relaxation of AgSb5O13 on the coarser k-mesh, printed by the script:
step   energy/eV  volume/Å³  force/(eV/Å)  pressure/GPa  cycles
   1  -494.43858    491.189        0.1116        -1.943      12
   2  -494.48115    484.224        0.0639         0.138      16
   3  -494.47833    484.588        0.0347         0.072      14

VASP's OSZICAR for AgSb5O13, on the final 5×5×2 k-mesh:
       N       E                     dE             d eps       ncg     rms          rms(c)
DAV:   1    -0.494418413542E+03   -0.49442E+03   -0.82947E+00 19912   0.311E+01    0.337E+00
DAV:   2    -0.494484359261E+03   -0.65946E-01   -0.95450E-01 22200   0.722E+00    0.223E+00
DAV:   3    -0.494492489396E+03   -0.81301E-02   -0.13044E-01 22464   0.554E+00    0.424E-01
DAV:   4    -0.494493494775E+03   -0.10054E-02   -0.26830E-02 22208   0.197E+00    0.556E-01
DAV:   5    -0.494493818456E+03   -0.32368E-03   -0.32810E-03 22152   0.461E-01    0.464E-01
DAV:   6    -0.494493755802E+03    0.62654E-04   -0.99557E-04 21464   0.624E-01    0.149E-01
DAV:   7    -0.494493740381E+03    0.15422E-04   -0.14785E-04 12944   0.179E-01    0.702E-02
DAV:   8    -0.494493729334E+03    0.11047E-04   -0.10819E-04 15296   0.101E-01
   1 F= -.49449373E+03 E0= -.49449373E+03  d E =-.513205E-49

Ag3SbO4, as DFT relaxed it:
P4122; a 7.106, b 7.106, c 8.692, α 90.0, β 90.0, γ 90.0
Ag 4a 0.743 0.000 0.750
Ag 4a 0.183 0.000 0.750
Ag 4b 0.798 0.500 0.750
Sb 4b 0.277 0.500 0.750
O 8d 0.484 0.697 0.731
O 8d 0.083 0.304 0.735
Ag has 2 to 6 O at 2.15–2.64 Å; Sb has 6 O at 1.96–2.04 Å.

The relaxation of Ag3SbO4 on the coarser k-mesh, printed by the script:
step   energy/eV  volume/Å³  force/(eV/Å)  pressure/GPa  cycles
   1  -444.30762    448.882        0.0597        -1.863      11
   2  -444.37071    438.947        0.0254         0.092      16

VASP's OSZICAR for Ag3SbO4, on the final 3×3×3 k-mesh:
       N       E                     dE             d eps       ncg     rms          rms(c)
DAV:   1    -0.444466147965E+03   -0.44447E+03   -0.79117E+00  5088   0.221E+01    0.361E+00
DAV:   2    -0.444388827045E+03    0.77321E-01   -0.70183E-01  5488   0.105E+01    0.185E+00
DAV:   3    -0.444386221536E+03    0.26055E-02   -0.21243E-01  5448   0.432E+00    0.104E+00
DAV:   4    -0.444387823614E+03   -0.16021E-02   -0.33479E-02  5448   0.147E+00    0.873E-01
DAV:   5    -0.444388169875E+03   -0.34626E-03   -0.69925E-03  5504   0.624E-01    0.243E-01
DAV:   6    -0.444388069096E+03    0.10078E-03   -0.29347E-03  5520   0.564E-01    0.110E-01
DAV:   7    -0.444388145222E+03   -0.76126E-04   -0.69597E-04  5400   0.160E-01    0.215E-02
DAV:   8    -0.444388151118E+03   -0.58962E-05   -0.11648E-04  3000   0.978E-02    0.911E-03
DAV:   9    -0.444388161638E+03   -0.10519E-04   -0.39345E-05  2592   0.685E-02    0.284E-03
DAV:  10    -0.444388161499E+03    0.13867E-06   -0.10417E-05  2112   0.552E-02
   1 F= -.44438816E+03 E0= -.44438816E+03  d E =-.120058E-10

TlSb2O6, as DFT relaxed it:
P-31m; a 5.301, b 5.301, c 10.777, α 90.0, β 90.0, γ 120.0
Tl 1a 0.000 0.000 0.000
Tl 1b 0.000 0.000 0.500
Sb 4h 0.667 0.333 0.222
O 6k 0.362 0.000 0.117
O 6k 0.620 0.000 0.319
Tl has 6 O at 2.30–2.80 Å; Sb has 6 O at 1.96–2.04 Å.

The relaxation of TlSb2O6 on the coarser k-mesh, printed by the script:
step   energy/eV  volume/Å³  force/(eV/Å)  pressure/GPa  cycles
   1  -301.18084    269.078        0.0456        -1.438      12
   2   -301.2143    263.718         0.037        -0.123      15
   3  -301.21704    262.231         0.009         0.039      12

VASP's OSZICAR for TlSb2O6, on the final 5×5×2 k-mesh:
       N       E                     dE             d eps       ncg     rms          rms(c)
DAV:   1    -0.301454256847E+03   -0.30145E+03   -0.45160E+00  4088   0.411E+01    0.368E+00
DAV:   2    -0.301213498147E+03    0.24076E+00   -0.92332E-01  4160   0.263E+01    0.113E+00
DAV:   3    -0.301215592910E+03   -0.20948E-02   -0.38813E-01  4160   0.907E+00    0.863E-01
DAV:   4    -0.301219273552E+03   -0.36806E-02   -0.57714E-02  4160   0.272E+00    0.105E+00
DAV:   5    -0.301220167992E+03   -0.89444E-03   -0.95148E-03  4160   0.142E+00    0.100E+00
DAV:   6    -0.301218256877E+03    0.19111E-02   -0.16614E-02  4152   0.115E+00    0.101E+00
DAV:   7    -0.301217900255E+03    0.35662E-03   -0.35872E-03  4112   0.122E+00    0.643E-01
DAV:   8    -0.301217664327E+03    0.23593E-03   -0.98920E-04  4160   0.373E-01    0.296E-01
DAV:   9    -0.301217796846E+03   -0.13252E-03   -0.43693E-04  4040   0.454E-01    0.216E-01
DAV:  10    -0.301217768600E+03    0.28246E-04   -0.71481E-04  3616   0.442E-01    0.109E-01
DAV:  11    -0.301217767497E+03    0.11028E-05   -0.19522E-04  3808   0.185E-01    0.708E-02
DAV:  12    -0.301217751545E+03    0.15952E-04   -0.56646E-06  1808   0.581E-02    0.200E-02
DAV:  13    -0.301217751608E+03   -0.63053E-07   -0.13808E-05  2016   0.586E-02
   1 F= -.30121775E+03 E0= -.30121775E+03  d E =-.122085E-88

O, as DFT relaxed it:
C2/m; a 5.628, b 3.272, c 4.215, α 90.0, β 121.6, γ 90.0
O 4i 0.521 0.500 0.156
O–O contacts of 1.21 Å.

The relaxation of O on the coarser k-mesh, printed by the script:
step  energy/eV  volume/Å³  force/(eV/Å)  pressure/GPa  cycles
   1    -11.602     37.096        1.6861          -3.3      19
   2   -11.6032     36.359        1.6812        -3.323      12
   3   -11.6108     32.084        1.4125         -2.62      13
   4  -11.61164     31.813        1.3278         3.004      12
   5  -11.62405     36.474        0.3525        -0.935      14
   6  -11.62739     34.811        0.1658        -0.515      12
   7  -11.62689     31.366        0.0635          0.44      13
   8  -11.63092     33.064        0.2554        -0.515      13
   9  -11.63252     32.194          0.31        -0.506      11
  10  -11.63317      32.34        0.2846         0.635      12
  11  -11.63546     32.888        0.1296        -0.302      12
  12  -11.63578     32.996        0.1049        -0.259      11
  13  -11.63597     33.188        0.0408        -0.013      12
  14  -11.63599     33.132        0.0681        -0.212      12
  15  -11.63602     33.067        0.0033        -0.077      12

VASP's OSZICAR for O, on the final 13×12×9 k-mesh:
       N       E                     dE             d eps       ncg     rms          rms(c)
DAV:   1     0.924235647541E+02    0.92424E+02   -0.62849E+03 53452   0.767E+02
DAV:   2    -0.907791210461E+01   -0.10150E+03   -0.86574E+02 66642   0.289E+02
DAV:   3    -0.157691580468E+02   -0.66912E+01   -0.65895E+01 77135   0.691E+01
DAV:   4    -0.158821617961E+02   -0.11300E+00   -0.11291E+00 70098   0.115E+01
DAV:   5    -0.158847938028E+02   -0.26320E-02   -0.26316E-02 74327   0.192E+00
DAV:   6    -0.158848736422E+02   -0.79839E-04   -0.79832E-04 71868   0.349E-01    0.607E+00
DAV:   7    -0.115517172039E+02    0.43332E+01   -0.76151E-01 62070   0.124E+01    0.411E+00
DAV:   8    -0.116418191505E+02   -0.90102E-01   -0.29687E-01 72993   0.553E+00    0.193E+00
DAV:   9    -0.116138669976E+02    0.27952E-01   -0.87754E-02 82262   0.281E+00    0.983E-01
DAV:  10    -0.116348088133E+02   -0.20942E-01   -0.29323E-02 63256   0.196E+00    0.320E-01
DAV:  11    -0.116356508502E+02   -0.84204E-03   -0.21245E-03 70067   0.524E-01    0.127E-01
DAV:  12    -0.116357506464E+02   -0.99796E-04   -0.32597E-04 62289   0.226E-01    0.687E-02
DAV:  13    -0.116358714307E+02   -0.12078E-03   -0.10593E-04 60684   0.107E-01    0.123E-02
DAV:  14    -0.116358758761E+02   -0.44454E-05   -0.63748E-06 76452   0.201E-02    0.783E-03
DAV:  15    -0.116358775568E+02   -0.16807E-05   -0.58867E-06 61994   0.245E-02    0.395E-03
DAV:  16    -0.116358774817E+02    0.75140E-07   -0.82432E-07 63200   0.829E-03
   1 F= -.11635877E+02 E0= -.11635877E+02  d E =-.855433E-19  mag=     2.0000

Rb3SbO4, as DFT relaxed it:
Pnma; a 8.285, b 9.111, c 8.973, α 90.0, β 90.0, γ 90.0
Rb 4c 0.677 0.250 0.479
Rb 8d 0.540 0.974 0.231
Sb 4c 0.721 0.250 0.990
O 8d 0.828 0.424 0.048
O 4c 0.709 0.250 0.780
O 4c 0.508 0.250 0.066
Rb has 4 or 6 O at 2.71–3.08 Å; Sb has 4 O at 1.89 Å.

The relaxation of Rb3SbO4 on the coarser k-mesh, printed by the script:
step   energy/eV  volume/Å³  force/(eV/Å)  pressure/GPa  cycles
   1  -439.33338    700.862        0.0713        -0.703      16
   2  -439.37908    686.919        0.0877        -0.165      31
   3  -439.40712    681.128        0.0531        -0.052      31
   4  -439.41388    677.862        0.0347         0.108      24
   5  -439.41581     677.29         0.019         0.036       5

VASP's OSZICAR for Rb3SbO4, on the final 3×3×3 k-mesh:
       N       E                     dE             d eps       ncg     rms          rms(c)
DAV:   1    -0.439376022070E+03   -0.43938E+03   -0.10119E+01  4910   0.262E+01    0.699E+01
DAV:   2    -0.439427823172E+03   -0.51801E-01   -0.19159E+00  5440   0.877E+00    0.527E+01
DAV:   3    -0.439464769174E+03   -0.36946E-01   -0.61983E-01  5366   0.820E+00    0.472E+01
DAV:   4    -0.439406145214E+03    0.58624E-01   -0.37997E-01  5376   0.470E+00    0.552E+00
DAV:   5    -0.439413264905E+03   -0.71197E-02   -0.75647E-02  5376   0.142E+00    0.131E+00
DAV:   6    -0.439416441446E+03   -0.31765E-02   -0.29021E-02  5440   0.960E-01    0.112E+00
DAV:   7    -0.439417736524E+03   -0.12951E-02   -0.13444E-02  5416   0.647E-01    0.316E+00
DAV:   8    -0.439418184336E+03   -0.44781E-03   -0.84680E-03  5440   0.408E-01    0.131E+00
DAV:   9    -0.439418508453E+03   -0.32412E-03   -0.35877E-03  5440   0.318E-01    0.598E-01
DAV:  10    -0.439418660977E+03   -0.15252E-03   -0.15453E-03  5440   0.173E-01    0.446E-01
DAV:  11    -0.439418739688E+03   -0.78711E-04   -0.75907E-04  5272   0.133E-01    0.201E-01
DAV:  12    -0.439418774501E+03   -0.34813E-04   -0.35109E-04  4656   0.901E-02    0.149E-01
DAV:  13    -0.439418792062E+03   -0.17561E-04   -0.16772E-04  3920   0.760E-02    0.516E-02
DAV:  14    -0.439418799074E+03   -0.70128E-05   -0.64764E-05  2728   0.583E-02
   1 F= -.43941880E+03 E0= -.43941880E+03  d E =-.211828E-17

The lowest states of the two searches for RbLiSb2O6, in the potential:
group  atoms  Å³/atom  meV/atom
P-31m     10    15.57       0.0
P-31m     10    15.57       0.0
Cm        40    15.62       1.1
Cm        20    15.68       2.1
R3        30    15.71       3.4
P1        40    15.73       3.6
R3        20    15.79       4.0
R3        20    15.79       4.0
P1        20    15.90       6.5
R3        10    15.95       7.4
R3        10    15.95       7.4
P1        30    15.89      11.4

The lowest of them:
P-31m; a 5.248, b 5.248, c 6.527, α 90.0, β 90.0, γ 120.0
Rb 1b 0.000 0.000 0.500
Li 1a 0.000 0.000 0.000
Sb 2c 0.667 0.333 0.000
O 6k 0.357 0.000 0.160
Rb has 6 O at 2.90 Å; Li has 6 O at 2.15 Å; Sb has 6 O at 1.99 Å.

The lowest states of the two searches for RbAgSb2O6, in the potential:
group  atoms  Å³/atom  meV/atom
P-1       20    14.94       0.0
P-1       20    14.94       0.0
C2        20    14.86       0.8
C2        20    14.87       0.8
P1        20    14.77       1.3
C2        20    14.77       1.3
P-1       20    14.79       1.9
R-3       20    14.79       1.9
R3        10    16.31       2.0
R3        10    16.31       2.0
R3c       20    16.30       2.0
R3c       20    16.30       2.0

The lowest of them:
P-1; a 5.342, b 5.343, c 12.162, α 82.8, β 82.5, γ 60.5
Rb 2i 0.676 0.176 0.458
Ag 2i 0.246 0.734 0.954
Sb 2i 0.060 0.542 0.235
Sb 2i 0.397 0.880 0.231
O 2i 0.692 0.401 0.674
O 2i 0.890 0.810 0.673
O 2i 0.708 0.795 0.327
O 2i 0.132 0.841 0.140
O 2i 0.362 0.232 0.142
O 2i 0.251 0.388 0.858
Rb has 6 O at 2.66–3.07 Å; Ag has 4 O at 2.30–2.45 Å; Sb has 6 O at 1.98–2.01 Å.

The lowest states of the two searches for LiTlSb2O6, in the potential:
group  atoms  Å³/atom  meV/atom
P-1       20    14.20       0.0
P-1       20    14.21       0.0
C2        20    14.22       3.3
C2        20    14.24       3.3
P1        30    14.84      12.8
P-3       20    14.19      13.4
P-3       20    14.19      13.4
P1        30    14.87      14.1
P1        30    14.86      14.1
P1        60    14.86      14.3
P1        30    14.87      16.0
P3        30    14.82      22.2

The lowest of them:
P-1; a 5.247, b 5.248, c 11.963, α 85.1, β 82.5, γ 60.5
Li 2i 0.225 0.794 0.939
Tl 2i 0.689 0.172 0.423
Sb 2i 0.580 0.149 0.800
Sb 2i 0.916 0.486 0.800
O 2i 0.105 0.175 0.293
O 2i 0.226 0.451 0.888
O 2i 0.414 0.189 0.112
O 2i 0.271 0.201 0.707
O 2i 0.659 0.438 0.707
O 2i 0.144 0.821 0.106
Li has 4 O at 1.95–2.09 Å; Tl has 3 O at 2.51–2.54 Å; Sb has 6 O at 1.97–2.01 Å.

The lowest states of the two searches for TlAgSb2O6, in the potential:
group  atoms  Å³/atom  meV/atom
P1        60    13.63       0.0
P1        60    13.64       0.4
Ima2      20    13.64       0.5
Ima2      20    13.64       0.5
C2        60    13.64       0.6
C2        60    13.63       0.6
P1        60    13.63       0.6
P1        60    13.64       0.7
Pc        40    13.64       0.8
Pc        40    13.64       0.8
P1        40    13.64       0.8
P1        60    13.64       0.9

The lowest of them:
P1; a 7.264, b 7.271, c 17.853, α 90.0, β 90.0, γ 60.2
Tl 0.107 0.562 0.013
Tl 0.667 0.440 0.986
Tl 0.229 0.781 0.320
Tl 0.670 0.904 0.349
Tl 0.609 0.065 0.652
Tl 0.726 0.508 0.682
Ag 0.168 0.673 0.166
Ag 0.022 0.001 0.002
Ag 0.483 0.006 0.500
Ag 0.313 0.341 0.334
Ag 0.851 0.322 0.833
Ag 0.167 0.155 0.668
Sb 0.667 0.173 0.167
Sb 0.503 0.004 0.001
Sb 0.167 0.173 0.167
Sb 0.668 0.673 0.167
Sb 0.998 0.508 0.501
Sb 0.832 0.340 0.334
Sb 0.498 0.507 0.499
Sb 0.996 0.009 0.502
Sb 0.337 0.835 0.834
Sb 0.167 0.671 0.667
Sb 0.837 0.836 0.835
Sb 0.338 0.336 0.832
O 0.966 0.470 0.145
O 0.703 0.210 0.274
O 0.697 0.600 0.274
O 0.967 0.074 0.142
O 0.574 0.470 0.139
O 0.099 0.199 0.276
O 0.369 0.875 0.189
O 0.631 0.136 0.061
O 0.639 0.745 0.061
O 0.368 0.272 0.193
O 0.761 0.876 0.195
O 0.236 0.147 0.059
O 0.293 0.806 0.474
O 0.034 0.543 0.607
O 0.027 0.940 0.610
O 0.296 0.409 0.474
O 0.902 0.806 0.478
O 0.423 0.542 0.605
O 0.699 0.211 0.525
O 0.956 0.481 0.393
O 0.957 0.083 0.395
O 0.700 0.602 0.526
O 0.096 0.209 0.526
O 0.569 0.473 0.393
O 0.635 0.132 0.806
O 0.376 0.865 0.942
O 0.381 0.260 0.939
O 0.635 0.740 0.812
O 0.239 0.134 0.809
O 0.766 0.876 0.942
O 0.042 0.538 0.862
O 0.309 0.795 0.726
O 0.298 0.407 0.726
O 0.039 0.934 0.859
O 0.433 0.537 0.856
O 0.912 0.792 0.729
Tl has 5 O at 2.49–2.85 Å; Ag has 6 O at 2.48–2.71 Å; Sb has 6 O at 1.95–1.99 Å.

The lowest of them:
P1; a 5.323, b 9.207, c 10.619, α 89.5, β 75.6, γ 89.9
Rb 0.887 0.732 0.203
Rb 0.211 0.105 0.575
Rb 0.756 0.886 0.506
Tl 0.396 0.494 0.186
Tl 0.580 0.455 0.853
Tl 0.046 0.208 0.894
Sb 0.416 0.073 0.159
Sb 0.861 0.189 0.269
Sb 0.766 0.432 0.473
Sb 0.210 0.557 0.573
Sb 0.096 0.777 0.799
Sb 0.543 0.880 0.917
O 0.134 0.183 0.104
O 0.592 0.259 0.183
O 0.963 0.395 0.291
O 0.136 0.076 0.323
O 0.338 0.879 0.103
O 0.672 0.006 0.255
O 0.491 0.538 0.409
O 0.959 0.618 0.472
O 0.288 0.762 0.611
O 0.490 0.457 0.636
O 0.673 0.225 0.452
O 0.026 0.372 0.566
O 0.821 0.897 0.752
O 0.278 0.960 0.830
O 0.631 0.073 0.976
O 0.824 0.766 0.963
O 0.996 0.580 0.754
O 0.370 0.699 0.879
Rb has 5 O at 2.66–3.17 Å; Tl has 3 O at 2.40–2.61 Å; Sb has 6 O at 1.96–2.01 Å.

The lowest states of the two searches for LiAgSb2O6, in the potential:
group  atoms  Å³/atom  meV/atom
C2/m      20    12.54       0.0
C2/m      20    12.54       0.0
P-1       20    12.53       0.0
P-1       20    12.53       0.2
P-1       20    12.53       0.2
P-1       20    12.53       0.2
P1        40    12.43       0.9
P1        40    12.49       1.2
P1        40    12.47       2.3
P1        40    12.49       2.5
P1        40    12.49       2.5
C2        20    12.46       4.2

The lowest of them:
C2/m; a 5.321, b 9.050, c 10.432, α 90.0, β 93.6, γ 90.0
Li 4i 0.219 0.000 0.069
Ag 4i 0.760 0.000 0.551
Sb 8j 0.724 0.170 0.228
O 8j 0.394 0.821 0.128
O 8j 0.457 0.310 0.667
O 4i 0.627 0.000 0.335
O 4i 0.841 0.000 0.122
Li has 4 O at 1.95–2.12 Å; Ag has 4 O at 2.31–2.44 Å; Sb has 6 O at 1.97–2.02 Å.

The lowest states of the two searches for Rb2LiAgSb4O12, in the potential:
group  atoms  Å³/atom  meV/atom
P-1       20    15.40       0.0
P-1       20    15.41       0.0
P2/c      40    15.41       2.7
P-1       40    15.35       6.2
P1        40    15.35       8.0
P1        40    16.11       8.2
P1        40    15.46       8.2
P-1       40    15.31       8.5
R3        20    16.13       9.1
P3        20    16.14       9.2
P1        20    16.09       9.5
P1        20    16.09       9.7

The lowest of them:
P-1; a 5.258, b 7.558, c 8.734, α 68.5, β 77.4, γ 74.3
Rb 2i 0.662 0.703 0.829
Li 1g 0.000 0.500 0.500
Ag 1b 0.000 0.000 0.500
Sb 2i 0.993 0.837 0.163
Sb 2i 0.495 0.333 0.666
O 2i 0.620 0.915 0.258
O 2i 0.884 0.213 0.615
O 2i 0.955 0.892 0.929
O 2i 0.631 0.299 0.869
O 2i 0.414 0.404 0.437
O 2i 0.116 0.421 0.746
Rb has 6 O at 2.75–2.99 Å; Li has 6 O at 2.11–2.23 Å; Ag has 2 O at 2.08 Å; Sb has 6 O at 1.96–2.05 Å.

The lowest states of the two searches for RbLi2TlAg2Sb6O18, in the potential:
group  atoms  Å³/atom  meV/atom
P1        60    14.69       0.0
P1        60    14.65       0.8
P1        60    14.39       1.2
P1        60    14.37       1.7
P1        60    14.72       2.3
P1        60    14.33       2.4
P1        30    14.82       9.2
P1        30    14.74       9.6
P1        60    14.88      10.7
Cm        30    14.71      11.3
P1        60    15.02      11.9
P1        60    15.27      12.5

The lowest of them:
P1; a 5.308, b 12.809, c 13.938, α 101.8, β 100.9, γ 101.7
Rb 0.735 0.477 0.458
Rb 0.926 0.532 0.871
Li 0.143 0.068 0.685
Li 0.385 0.680 0.587
Li 0.182 0.917 0.977
Li 0.298 0.323 0.752
Tl 0.636 0.563 0.225
Tl 0.014 0.431 0.104
Ag 0.451 0.047 0.355
Ag 0.892 0.963 0.308
Ag 0.566 0.959 0.646
Ag 0.777 0.041 0.029
Sb 0.014 0.234 0.286
Sb 0.141 0.237 0.511
Sb 0.695 0.234 0.618
Sb 0.330 0.779 0.385
Sb 0.892 0.792 0.499
Sb 0.991 0.789 0.724
Sb 0.541 0.778 0.829
Sb 0.642 0.766 0.048
Sb 0.197 0.770 0.158
Sb 0.791 0.216 0.837
Sb 0.342 0.211 0.944
Sb 0.454 0.219 0.171
O 0.907 0.144 0.381
O 0.277 0.866 0.846
O 0.242 0.327 0.418
O 0.252 0.138 0.250
O 0.897 0.326 0.550
O 0.403 0.147 0.503
O 0.547 0.138 0.703
O 0.432 0.324 0.633
O 0.434 0.864 0.288
O 0.956 0.146 0.591
O 0.090 0.873 0.421
O 0.601 0.692 0.385
O 0.755 0.704 0.588
O 0.626 0.879 0.495
O 0.099 0.888 0.636
O 0.149 0.700 0.474
O 0.744 0.877 0.763
O 0.718 0.131 0.176
O 0.427 0.679 0.913
O 0.747 0.320 0.283
O 0.787 0.861 0.963
O 0.782 0.689 0.785
O 0.384 0.855 0.076
O 0.899 0.673 0.048
O 0.097 0.684 0.257
O 0.934 0.859 0.163
O 0.928 0.314 0.754
O 0.444 0.679 0.125
O 0.538 0.307 0.870
O 0.059 0.129 0.820
O 0.239 0.118 0.036
O 0.078 0.300 0.955
O 0.569 0.303 0.075
O 0.590 0.123 0.906
O 0.204 0.312 0.201
O 0.255 0.702 0.705
Rb has 5 O at 2.71–3.18 Å; Li has 3 or 4 O at 1.88–2.22 Å; Tl has 3 O at 2.47–2.55 Å; Ag has 4 O at 2.25–2.44 Å; Sb has 6 O at 1.95–2.03 Å.

The lowest states of the two searches for RbTlAgSb3O9, in the potential:
group  atoms  Å³/atom  meV/atom
P-1       30    17.14       0.0
P1        30    16.95       0.3
P-1       30    16.65       1.5
P-1       30    16.64       1.5
P1        30    16.45       2.1
P1        30    16.44       2.3
P1        30    16.44       2.3
P1        30    16.35       2.6
P1        30    16.36       2.6
P-1       30    16.29       3.0
P-1       30    16.30       3.0
P-1       30    16.99       3.6

The lowest of them:
P-1; a 5.290, b 9.147, c 10.941, α 91.9, β 93.7, γ 103.0
Rb 2i 0.468 0.351 0.382
Tl 2i 0.262 0.972 0.808
Ag 2i 0.939 0.303 0.113
Sb 2i 0.562 0.603 0.117
Sb 2i 0.889 0.295 0.764
Sb 2i 0.785 0.063 0.551
O 2i 0.581 0.399 0.056
O 2i 0.909 0.715 0.077
O 2i 0.231 0.519 0.194
O 2i 0.935 0.090 0.723
O 2i 0.234 0.411 0.728
O 2i 0.747 0.270 0.592
O 2i 0.551 0.210 0.838
O 2i 0.103 0.129 0.465
O 2i 0.440 0.955 0.605
Rb has 5 O at 2.69–2.99 Å; Tl has 3 O at 2.36–2.48 Å; Ag has 3 O at 2.28–2.33 Å; Sb has 6 O at 1.96–2.01 Å; Tl–Ag contacts of 2.70 Å.

The lowest states of the two searches for RbSbO3, in the potential:
group  atoms  Å³/atom  meV/atom
R-3c      20    16.11       0.0
R-3c      20    16.11       0.0
R-3       10    16.13       0.4
R-3       10    16.13       0.4
R3        30    16.14       1.3
R3        30    16.14       1.3
R-3       30    16.15       1.5
R-3       30    16.15       1.5
P6322     20    16.14       1.7
P-31c     20    16.16       2.1
P-31c     20    16.16       2.1
P-1       60    16.25      18.2

The lowest of them:
R-3c; a 5.395, b 5.395, c 38.353, α 90.0, β 90.0, γ 120.0
Rb 12c 0.333 0.667 0.237
Sb 12c 0.000 0.000 0.168
O 36f 0.401 0.404 0.030
Rb has 6 O at 2.68–3.03 Å; Sb has 6 O at 1.99–2.01 Å.

The lowest states of the two searches for AgSbO3, in the potential:
group  atoms  Å³/atom  meV/atom
Fd-3m     20    13.32       0.0
Fd-3m     20    13.31       0.0
C2/m      10    13.79      14.0
C2/m      10    13.79      14.0
P-1       10    13.79      14.1
P-1       10    13.79      14.1
C2/c      20    13.81      14.8
C2/c      20    13.81      14.8
P-1       20    13.80      14.8
C2        20    13.53      15.7
C2        20    13.48      15.7
P1        20    13.51      15.7

The lowest of them:
Fd-3m (origin choice 1); a 10.213, b 10.213, c 10.213, α 90.0, β 90.0, γ 90.0
Ag 16d 0.125 0.625 0.125
Sb 16c 0.125 0.125 0.125
O 48f 0.449 0.250 0.250
Ag has 6 O at 2.54 Å; Sb has 6 O at 1.96 Å.

The lowest states of the two searches for TlSbO4, in the potential:
group  atoms  Å³/atom  meV/atom
P21/c     24    12.22       0.0
P21/c     24    12.22       0.0
Pbcn      24    12.47       9.5
Pbcn      24    12.47       9.5
P21/c     12    12.56       9.7
P21/c     12    12.56       9.7
P2/c      12    12.54      10.9
P2/c      12    12.54      10.9
Pbcn      24    12.74      12.6
Pbcn      24    12.74      12.6
P2/c      24    12.54      22.7
P2/c      24    12.54      22.7

The lowest of them:
P21/c; a 7.635, b 5.261, c 7.436, α 90.0, β 100.8, γ 90.0
Tl 4e 0.351 0.232 0.621
Sb 4e 0.163 0.743 0.807
O 4e 0.389 0.551 0.818
O 4e 0.173 0.884 0.558
O 4e 0.315 0.462 0.384
O 4e 0.940 0.578 0.306
Tl has 5 O at 2.11–2.28 Å; Sb has 6 O at 1.95–2.00 Å.
